# Charges and bonding: GdTlSnS4, polymorph S16

The nominal charges in GdTlSnS4 are Gd +3, Tl +1, Sn +4 and S -2.

Charges and bonding of GdTlSnS4 in polymorph S16
Structure: S16 (P1), 28 atoms
Spins: collinear, with opposed sublattices, the lowest order found in this cell; U − J: Gd 4.9 eV, as calculated in VASP for this composition, from linear response
Method: Bader basins of the density in r²SCAN+U with rVV10, by critic2

Bader charges (e) and basin volumes (Å³), as each element's mean (± is the change with lighter settings and to HSE06, and at least 0.01)
Gd: +1.93 ± 0.01, nominal charge +3, volume 16.4
Tl: +0.61 ± 0.02, nominal charge +1, volume 30.0, sites from +0.58 to +0.64
Sn: +1.61 ± 0.01, nominal charge +4, volume 16.2, sites from +1.53 to +1.68
S: -1.04 ± 0.01, nominal charge -2, volume 26.7, sites from -1.24 to -0.85
Nominal charges are assumed with the formula, for every polymorph alike, and need not be this structure's oxidation states

Hirshfeld charges (e), as each element's mean
Gd +0.31, Tl +0.23, Sn +0.36, S -0.23

Least density on the line between neighbours (e/Å³), as a mean, with their mean distance and the ELF there
Sn–S: 0.49 at 2.50 Å, ELF 0.46
Gd–S: 0.24 at 2.89 Å, ELF 0.17
Tl–S: 0.14 at 3.21 Å, ELF 0.13
Gd–Gd: 0.07 at 3.84 Å, ELF 0.06
Tl–Tl: 0.05 at 3.81 Å, ELF 0.05
Tl–Sn: 0.05 at 3.98 Å, ELF 0.04

Range of the smooth density's electrostatic energy at the nuclei, among each element's sites (eV; not core levels: no exchange, correlation or one-centre terms)
Gd 0.05, Tl 0.65, Sn 0.41, S 1.51

Moments of 0.1 μB or more, in spheres (radii Gd 1.27 Å; the spin outside is missed, so projected moments can be larger)
Gd +7.04, +7.04, -7.04, -7.04

Wall time and hardware
r²SCAN+rVV10+U, self-consistent (for the charges), in VASP at 600 eV, 28 atoms of S16 (P1), 6 k-points, 180 bands: 1490 s on 16 CPU cores (AMD EPYC)
r²SCAN+rVV10+U, ELF of converged orbitals (for the charges), in VASP at 600 eV, 28 atoms of S16 (P1), 6 k-points, 180 bands: 13 s on 16 CPU cores (AMD EPYC)
r²SCAN+U, self-consistent (for the charges' error bars), in VASP at 500 eV, 28 atoms of S16 (P1), 2 k-points, 180 bands: 418 s on 16 CPU cores (Intel(R) Xeon(R) Processor)
HSE06, self-consistent from converged r²SCAN+U orbitals (for the charges' error bars), in VASP at 500 eV, 28 atoms of S16 (P1), 2 k-points, 160 bands: 937 s on 16 CPU cores (Intel(R) Xeon(R) Processor)
Bader basins in critic2, 28 atoms of S16 (P1), grid 60×162×240: 8.0 s with 16 CPU threads (AMD EPYC)
Hirshfeld charges in critic2, 28 atoms of S16 (P1), grid 60×162×240: 19.5 s with 16 CPU threads (AMD EPYC)
